# Searches of neighbouring compositions: Sr6Eu3Mn2CoCl24

DFT here is VASP in r²SCAN+rVV10. “The potential” is a learned interatomic potential.

Sr6MnCoCl16, as DFT relaxed it:
P-42m; a 6.950, b 6.950, c 13.244, α 90.0, β 90.0, γ 90.0
Sr 4m 0.000 0.500 0.761
Sr 1c 0.000 0.000 0.500
Sr 1b 0.500 0.500 0.500
Mn 1a 0.000 0.000 0.000
Co 1d 0.500 0.500 0.000
Cl 4n 0.822 0.178 0.878
Cl 4n 0.760 0.240 0.366
Cl 4n 0.324 0.324 0.887
Cl 4n 0.260 0.260 0.371
Sr has 8 Cl at 2.92–3.11 Å; Mn has 4 Cl at 2.38 Å; Co has 4 Cl at 2.29 Å.

The relaxation of Sr6MnCoCl16 on the coarser k-mesh, printed by the script:
step   energy/eV  volume/Å³  force/(eV/Å)  pressure/GPa  cycles
   1  -299.14576    635.215        0.1542         0.201      24
   2  -299.13723    648.004        0.1577        -0.538      14
   3  -299.16507    639.808        0.0267         0.089      18

VASP's OSZICAR for Sr6MnCoCl16, on the final 4×4×2 k-mesh:
       N       E                     dE             d eps       ncg     rms          rms(c)
DAV:   1     0.186549543720E+04    0.18655E+04   -0.10502E+05 11844   0.179E+03
DAV:   2    -0.906695056146E+02   -0.19562E+04   -0.18575E+04 11728   0.623E+02
DAV:   3    -0.370241020392E+03   -0.27957E+03   -0.27674E+03 12584   0.239E+02
DAV:   4    -0.382883114527E+03   -0.12642E+02   -0.12480E+02 10864   0.401E+01
DAV:   5    -0.384409408565E+03   -0.15263E+01   -0.15128E+01 11544   0.168E+01
DAV:   6    -0.384585265686E+03   -0.17586E+00   -0.17323E+00  8200   0.426E+00    0.370E+01
DAV:   7    -0.306241170716E+03    0.78344E+02   -0.95044E+01 11704   0.120E+02    0.487E+01
DAV:   8    -0.299433787846E+03    0.68074E+01   -0.25260E+01 12096   0.104E+02    0.161E+01
DAV:   9    -0.299811201698E+03   -0.37741E+00   -0.37380E+00 11048   0.134E+01    0.133E+01
DAV:  10    -0.298917357896E+03    0.89384E+00   -0.57612E+00 10888   0.185E+01    0.687E+00
DAV:  11    -0.299094237301E+03   -0.17688E+00   -0.21063E+00 10964   0.916E+00    0.379E+00
DAV:  12    -0.299146066793E+03   -0.51829E-01   -0.17064E-01 11512   0.429E+00    0.341E+00
DAV:  13    -0.299146103652E+03   -0.36860E-04   -0.48332E-02 11272   0.292E+00    0.230E+00
DAV:  14    -0.299200845117E+03   -0.54741E-01   -0.14150E-01 11176   0.819E+00    0.238E+00
DAV:  15    -0.299202274017E+03   -0.14289E-02   -0.31558E-02 10796   0.134E+00    0.137E+00
DAV:  16    -0.299201373029E+03    0.90099E-03   -0.35167E-03 11184   0.792E-01    0.901E-01
DAV:  17    -0.299202127376E+03   -0.75435E-03   -0.28459E-03 10616   0.772E-01    0.869E-01
DAV:  18    -0.299201125064E+03    0.10023E-02   -0.68944E-03 11200   0.217E+00    0.184E-01
DAV:  19    -0.299201154368E+03   -0.29304E-04   -0.29344E-03 11052   0.267E-01    0.187E-01
DAV:  20    -0.299200995478E+03    0.15889E-03   -0.26289E-04 11240   0.233E-01    0.205E-01
DAV:  21    -0.299200844102E+03    0.15138E-03   -0.31453E-04 10376   0.474E-01    0.734E-02
DAV:  22    -0.299200800567E+03    0.43535E-04   -0.17793E-04 10008   0.113E-01    0.773E-02
DAV:  23    -0.299200741253E+03    0.59315E-04   -0.88865E-05  9944   0.183E-01    0.300E-02
DAV:  24    -0.299200732151E+03    0.91016E-05   -0.20399E-05  6032   0.603E-02    0.254E-02
DAV:  25    -0.299200723952E+03    0.81990E-05   -0.36048E-05  6816   0.820E-02    0.106E-02
DAV:  26    -0.299200724730E+03   -0.77821E-06   -0.27761E-05  6152   0.390E-02
   1 F= -.29920072E+03 E0= -.29920072E+03  d E =-.144870E-26  mag=     7.9997

CoCl2, as DFT relaxed it:
R-3m; a 3.526, b 3.526, c 17.127, α 90.0, β 90.0, γ 120.0
Co 3a 0.000 0.000 0.000
Cl 6c 0.333 0.667 0.923
Co has 6 Cl at 2.43 Å.

The relaxation of CoCl2 on the coarser k-mesh, printed by the script:
step  energy/eV  volume/Å³  force/(eV/Å)  pressure/GPa  cycles
   1  -28.55787     69.748        0.0194        -1.039      22
   2  -28.56741     68.358        0.0415        -0.822      14
   3  -28.58964     65.044        0.0726        -0.465      14
   4  -28.60103     61.852        0.0735         0.123      15
   5   -28.6015     61.256        0.0209         0.114      13
   6  -28.60182     61.479        0.0038         0.051      12

VASP's OSZICAR for CoCl2, on the final 8×8×4 k-mesh:
       N       E                     dE             d eps       ncg     rms          rms(c)
DAV:   1     0.261633948782E+03    0.26163E+03   -0.17076E+04 12336   0.196E+03
DAV:   2    -0.190480326973E+02   -0.28068E+03   -0.26130E+03 11568   0.597E+02
DAV:   3    -0.400948611330E+02   -0.21047E+02   -0.20880E+02 11816   0.151E+02
DAV:   4    -0.407999326076E+02   -0.70507E+00   -0.70449E+00 10536   0.206E+01
DAV:   5    -0.408380341500E+02   -0.38102E-01   -0.38090E-01  9896   0.449E+00
DAV:   6    -0.408422207403E+02   -0.41866E-02   -0.41864E-02 11080   0.198E+00    0.178E+01
DAV:   7    -0.279911876938E+02    0.12851E+02   -0.20166E+01 10424   0.177E+02    0.523E+00
DAV:   8    -0.282651521497E+02   -0.27396E+00   -0.13142E+00 11808   0.160E+01    0.519E+00
DAV:   9    -0.284374746479E+02   -0.17232E+00   -0.46682E-01 10776   0.142E+01    0.397E+00
DAV:  10    -0.285376478831E+02   -0.10017E+00   -0.63217E-01 11232   0.216E+01    0.195E+00
DAV:  11    -0.285922363107E+02   -0.54588E-01   -0.97792E-02 11000   0.103E+01    0.104E+00
DAV:  12    -0.285974018996E+02   -0.51656E-02   -0.74755E-03 11800   0.244E+00    0.810E-01
DAV:  13    -0.286014750609E+02   -0.40732E-02   -0.16988E-02 10768   0.609E+00    0.187E-01
DAV:  14    -0.286018901358E+02   -0.41507E-03   -0.20728E-03 11632   0.157E+00    0.115E-01
DAV:  15    -0.286021226276E+02   -0.23249E-03   -0.84846E-04 11480   0.109E+00    0.516E-02
DAV:  16    -0.286021010125E+02    0.21615E-04   -0.80612E-05 11376   0.380E-01    0.256E-02
DAV:  17    -0.286020977399E+02    0.32726E-05   -0.12313E-05 11400   0.152E-01    0.996E-03
DAV:  18    -0.286021029061E+02   -0.51662E-05   -0.88009E-06 11008   0.103E-01    0.416E-03
DAV:  19    -0.286021020262E+02    0.87988E-06   -0.37022E-07  5608   0.280E-02
   1 F= -.28602102E+02 E0= -.28602102E+02  d E =-.178026E-13  mag=     3.0000

The lowest states of the two searches for Sr6MnCoCl16, in the potential:
group  atoms  Å³/atom  meV/atom
P-42m     24    26.47       0.0
P-42m     24    26.47       0.0
I-42m     24    26.46       0.3
I-42m     24    26.46       0.3
P1        24    26.55       4.0
Cm        24    26.88       6.2
Cm        24    26.89       6.5
P2        24    26.15       7.2
Cm        24    26.74       8.2
Cm        24    26.74       8.2
P1        24    26.79       8.3
P1        24    26.82      10.1

The lowest of them:
P-42m; a 6.918, b 6.918, c 13.274, α 90.0, β 90.0, γ 90.0
Sr 4m 0.000 0.500 0.760
Sr 1c 0.000 0.000 0.500
Sr 1b 0.500 0.500 0.500
Mn 1a 0.000 0.000 0.000
Co 1d 0.500 0.500 0.000
Cl 4n 0.819 0.181 0.878
Cl 4n 0.758 0.242 0.367
Cl 4n 0.321 0.321 0.887
Cl 4n 0.258 0.258 0.371
Sr has 8 Cl at 2.92–3.08 Å; Mn has 4 Cl at 2.40 Å; Co has 4 Cl at 2.31 Å.

The lowest states of the two searches for Sr6Mn2CoCl18, in the potential:
group  atoms  Å³/atom  meV/atom
P1        54    24.72       0.0
P1        54    24.72       0.0
P-1       54    24.72       0.0
P-1       54    24.72       0.0
C2/c      54    26.14      17.5
C2/c      54    26.13      17.5
C2        54    26.14      17.7
Cc        54    26.28      21.9
P1        54    24.98      22.3
P-1       54    25.74      23.4
P1        54    26.20      24.3
P1        54    26.10      25.1

The lowest of them:
P1; a 9.898, b 11.076, c 13.634, α 73.5, β 84.4, γ 68.7
Sr 0.167 0.313 0.941
Sr 0.311 0.946 0.299
Sr 0.355 0.720 0.037
Sr 0.502 0.354 0.391
Sr 0.833 0.978 0.278
Sr 0.979 0.616 0.629
Sr 0.020 0.386 0.370
Sr 0.166 0.020 0.723
Sr 0.500 0.648 0.607
Sr 0.645 0.282 0.963
Sr 0.690 0.051 0.701
Sr 0.831 0.687 0.061
Mn 0.333 0.333 0.167
Mn 0.000 0.000 0.000
Mn 0.667 0.667 0.833
Mn 0.334 0.333 0.666
Co 0.000 0.000 0.499
Co 0.667 0.667 0.334
Cl 0.318 0.207 0.351
Cl 0.601 0.880 0.371
Cl 0.067 0.778 0.965
Cl 0.059 0.420 0.139
Cl 0.899 0.683 0.265
Cl 0.463 0.218 0.839
Cl 0.349 0.459 0.984
Cl 0.203 0.450 0.493
Cl 0.607 0.247 0.197
Cl 0.357 0.133 0.111
Cl 0.307 0.533 0.224
Cl 0.760 0.986 0.073
Cl 0.985 0.876 0.678
Cl 0.267 0.554 0.702
Cl 0.731 0.454 0.296
Cl 0.733 0.084 0.471
Cl 0.573 0.348 0.594
Cl 0.129 0.885 0.173
Cl 0.015 0.125 0.321
Cl 0.870 0.114 0.827
Cl 0.268 0.915 0.529
Cl 0.029 0.805 0.444
Cl 0.972 0.195 0.555
Cl 0.434 0.650 0.404
Cl 0.650 0.540 0.017
Cl 0.933 0.221 0.036
Cl 0.401 0.112 0.629
Cl 0.393 0.753 0.804
Cl 0.238 0.015 0.927
Cl 0.795 0.553 0.502
Cl 0.683 0.793 0.649
Cl 0.539 0.780 0.165
Cl 0.941 0.581 0.861
Cl 0.692 0.467 0.776
Cl 0.642 0.866 0.890
Cl 0.094 0.318 0.737
Sr has 8 Cl at 2.88–3.20 Å; Mn has 6 Cl at 2.47–2.56 Å; Co has 6 Cl at 2.40–2.50 Å.

The lowest states of the two searches for Sr8MnCoCl20, in the potential:
group  atoms  Å³/atom  meV/atom
Pc        60    25.84       0.0
P-1       60    27.23       1.1
P-1       60    27.25       1.1
P-1       60    27.27       2.6
P1        30    25.64       3.9
P1        30    25.64       3.9
P1        60    25.73       8.0
P1        60    27.28       9.9
P1        60    27.28      10.0
P-1       60    27.29      10.2
P1        60    27.34      11.1
P1        60    27.22      11.2

The lowest of them:
P1; a 7.387, b 14.014, c 14.991, α 90.0, β 90.0, γ 92.7
Sr 0.320 0.958 0.327
Sr 0.215 0.008 0.641
Sr 0.242 0.632 0.983
Sr 0.291 0.334 0.982
Sr 0.821 0.457 0.139
Sr 0.715 0.508 0.825
Sr 0.790 0.834 0.484
Sr 0.742 0.132 0.482
Sr 0.761 0.825 0.188
Sr 0.772 0.141 0.777
Sr 0.781 0.834 0.776
Sr 0.753 0.132 0.190
Sr 0.252 0.632 0.276
Sr 0.281 0.334 0.689
Sr 0.272 0.641 0.688
Sr 0.262 0.325 0.278
Mn 0.496 0.976 0.977
Mn 0.995 0.476 0.489
Co 0.026 0.989 0.988
Co 0.526 0.489 0.478
Cl 0.271 0.601 0.482
Cl 0.266 0.365 0.484
Cl 0.003 0.479 0.657
Cl 0.995 0.472 0.320
Cl 0.779 0.607 0.477
Cl 0.733 0.358 0.487
Cl 0.522 0.487 0.315
Cl 0.532 0.495 0.641
Cl 0.233 0.858 0.978
Cl 0.279 0.107 0.989
Cl 0.805 0.987 0.640
Cl 0.022 0.986 0.150
Cl 0.033 0.995 0.824
Cl 0.771 0.101 0.983
Cl 0.496 0.971 0.145
Cl 0.503 0.979 0.809
Cl 0.521 0.773 0.343
Cl 0.574 0.305 0.835
Cl 0.992 0.671 0.829
Cl 0.459 0.161 0.335
Cl 0.074 0.805 0.631
Cl 0.541 0.295 0.136
Cl 0.041 0.795 0.329
Cl 0.072 0.261 0.837
Cl 0.021 0.273 0.122
Cl 0.767 0.865 0.982
Cl 0.733 0.980 0.326
Cl 0.011 0.195 0.621
Cl 0.558 0.504 0.001
Cl 0.461 0.706 0.128
Cl 0.511 0.695 0.844
Cl 0.478 0.963 0.503
Cl 0.961 0.206 0.338
Cl 0.571 0.761 0.629
Cl 0.959 0.661 0.131
Cl 0.978 0.462 0.963
Cl 0.492 0.171 0.636
Cl 0.058 0.004 0.464
Cl 0.305 0.486 0.826
Cl 0.233 0.480 0.139
Sr has 7 to 9 Cl at 2.86–3.33 Å; Mn has 6 Cl at 2.49–2.62 Å; Co has 6 Cl at 2.43–2.52 Å.
